# The linear electro-optic effect: NaZn2AsSe, polymorph F1

The nominal charges in NaZn2AsSe are Na +1, Zn +2, As -3 and Se -2.

## Ordering S2 (P3m1)

It stands for 13% of the polymorph at 300 K. Its modes are its own, so what follows isn't averaged with other orderings.

The modes are from r²SCAN+rVV10, and the response to a field from r²SCAN, in our DFT code.

A field changes the inverse of ε∞ by r times the field, which is the linear electro-optic effect. In a field too fast for the crystal to change its shape, r has two parts. The electrons' is −4d/n⁴ along a principal axis, from the second-harmonic tensor d that was calculated with the piezoelectricity. In pm/V, with the light's pairs xx, yy, zz, yz, xz and xy as rows and the field along x, y and z as columns, it is:

```
 0.000   0.311   0.085
 0.000  -0.311   0.085
 0.000   0.000   1.978
 0.000   0.117   0.000
 0.117   0.000   0.000
 0.311   0.000   0.000
```

The ions' part comes from modes that both carry a dipole p and have a Raman tensor R. A field E moves the mode by p·E/ω², which changes ε∞ by 4πR/V times that. The dipoles and tensors are those calculated for the infrared and Raman spectra. Each mode gives the following to r₃₃, the largest entry of the whole, and to its own largest entry, in pm/V:

| cm⁻¹ | Symmetry | Size of p (e/√amu) | Size of R (Å²/√amu) | To r₃₃ | Its largest |
| --- | --- | --- | --- | --- | --- |
| 58.1 | E | 0.0002 | 0.537 | 0.0000 | 0.0006 |
| 63.5 | A1 | 0.1882 | 0.349 | 1.3831 | 1.3831 |
| 128.5 | E | 0.1126 | 0.481 | 0.0000 | 0.0562 |
| 147.1 | E | 0.6381 | 1.020 | 0.0000 | 0.5254 |
| 150.2 | A1 | 0.2850 | 1.269 | 1.4857 | 1.4857 |
| 176.0 | A1 | 0.3544 | 1.055 | -1.0782 | 1.0782 |
| 221.0 | A1 | 0.1668 | 2.394 | -0.5564 | 0.5564 |
| 263.2 | E | 0.5430 | 3.864 | 0.0000 | 0.5287 |

Together with the electrons' part, the tensor at zero strain is:

```
 0.000  -0.686  -0.396
 0.000   0.686  -0.396
 0.000   0.000   3.212
 0.000  -0.006   0.000
-0.006   0.000   0.000
-0.686   0.000   0.000
```

So r₃₃ is 1.978 from the electrons plus 1.234 from the ions, or 3.212 pm/V. The bound on d gives an error of 0.060, an error of 0.476 Å² in each atom's Raman slopes 0.297, the tests of the frequencies 0.007 and the error of ε∞ 0.044, which is 0.307 in quadrature. A slow field also strains the crystal, which adds a part that isn't included. The light's frequency is taken as zero.

The error bars are numerical, and rounded up. They leave out the functional's own error, which is usually the larger, and all effects of temperature.
